# A search for the first reaction for F1-1: BaTi12Zn4

Its self-consistent runs, the preliminary ones and those for corrections included. Energies and band edges depend on the cutoff and k-points, and different programs and functionals share no zero
| Program | Functional | Cutoff (eV) | Cell | Å³/atom | k-points | Energy (eV) | Pressure (GPa) | Largest force (eV/Å) |
| --- | --- | --- | --- | --- | --- | --- | --- | --- |
| VASP | r2scan+rvv10 (spin) | 500 | Ti2Zn1 | 16.122 | 18 | −38.84928 |  | 0.0972 |
| VASP | r2scan+rvv10 | 600 | Ti2Zn1 | 15.917 | 20 | −38.84591 | 0.149 | 0.0094 |
| VASP | r2scan+rvv10 (spin) | 500 | Ti2Zn1 | 15.917 | 60 | −38.82190 |  | 0.0033 |
| VASP | r2scan+rvv10 | 500 | Ti2Zn1 | 15.917 | 60 | −38.82190 |  | 0.0013 |
| VASP | r2scan+rvv10 | 600 | Ti2Zn1 | 15.917 | 212 | −38.84881 | 0.264 | 0.0120 |
| VASP | r2scan+rvv10 (spin) | 500 | Ba4O3 | 26.169 | 5 | −143.33456 |  | 0.5353 |
| VASP | r2scan+rvv10 | 600 | Ba4O3 | 25.774 | 8 | −143.37535 | 0.015 | 0.0120 |
| VASP | r2scan+rvv10 | 600 | Ba4O3 | 25.774 | 30 | −143.36482 | −0.136 | 0.1168 |
| VASP | r2scan+rvv10 (spin) | 500 | Ba1O2 | 16.485 | 18 | −45.36898 |  | 0.0093 |
| VASP | r2scan+rvv10 | 600 | Ba1O2 | 16.356 | 12 | −45.37301 | 0.005 | 0.0010 |
| VASP | r2scan+rvv10 | 600 | Ba1O2 | 16.356 | 50 | −45.37331 | −0.009 | 0.0039 |
| VASP | r2scan+rvv10 (spin) | 500 | Ba1O1 | 21.256 | 10 | −38.77653 |  | 0.0000 |
| VASP | r2scan+rvv10 | 600 | Ba1O1 | 21.052 | 8 | −38.77646 | −0.031 | 0.0000 |
| VASP | r2scan+rvv10 | 600 | Ba1O1 | 21.052 | 29 | −38.77855 | −0.047 | 0.0000 |
| VASP | r2scan+rvv10 (spin) | 500 | Ba2O2 | 20.597 | 10 | −77.50704 |  | 0.0000 |
| VASP | r2scan+rvv10 | 600 | Ba2O2 | 20.263 | 10 | −77.51916 | −0.008 | 0.0000 |
| VASP | r2scan+rvv10 | 600 | Ba2O2 | 20.263 | 30 | −77.51945 | −0.011 | 0.0000 |
| VASP | r2scan+rvv10 (spin) | 500 | Ba16O16 | 21.051 | 9 | −620.14700 |  | 0.0419 |
| VASP | r2scan+rvv10 | 600 | Ba16O16 | 20.771 | 7 | −620.19952 | −0.002 | 0.0071 |
| VASP | r2scan+rvv10 | 600 | Ba16O16 | 20.771 | 21 | −620.20726 | −0.013 | 0.0061 |
| VASP | r2scan+rvv10 (spin) | 500 | Ti12O2 | 15.408 | 8 | −202.89398 |  | 0.0572 |
| VASP | r2scan+rvv10 | 600 | Ti12O2 | 15.106 | 9 | −203.05558 | 0.046 | 0.0176 |
| VASP | r2scan+rvv10 (spin) | 500 | Ti12O2 | 15.106 | 24 | −202.91547 |  | 0.0295 |
| VASP | r2scan+rvv10 | 500 | Ti12O2 | 15.106 | 24 | −202.91547 |  | 0.0288 |
| VASP | r2scan+rvv10 | 600 | Ti12O2 | 15.106 | 40 | −203.07748 | −0.019 | 0.0297 |
| VASP | r2scan+rvv10 (spin) | 500 | Ti1Zn1 | 15.197 | 24 | −23.91409 |  | 0.0000 |
| VASP | r2scan+rvv10 (spin) | 600 | Ti1Zn1 | 15.194 | 72 | −23.93145 | 0.015 | 0.0000 |
| VASP | r2scan+rvv10 | 500 | Ti1Zn1 | 15.194 | 135 | −23.81406 |  | 0.0000 |
| VASP | r2scan+rvv10 (spin) | 500 | Ti1Zn1 | 15.194 | 135 | −23.91154 |  | 0.0000 |
| VASP | r2scan+rvv10 (spin) | 500 | Ti2Zn2 | 15.194 | 75 | −47.62837 |  | 0.0000 |
| VASP | r2scan+rvv10 (spin) | 500 | Ti2Zn2 | 15.194 | 84 | −47.83439 |  | 0.0000 |
| VASP | r2scan+rvv10 (spin) | 500 | Ti1Zn1 | 15.194 | 147 | −23.91031 |  | 0.0000 |
| VASP | r2scan+rvv10 (spin) | 500 | Ti2Zn2 | 15.194 | 84 | −47.63711 |  | 0.0000 |
| VASP | r2scan+rvv10 (spin) | 500 | Ti1Zn1 | 15.194 | 165 | −23.91220 |  | 0.0000 |
| VASP | r2scan+rvv10 (spin) | 500 | Ti2Zn2 | 15.194 | 135 | −47.74658 |  | 0.0000 |
| VASP | r2scan+rvv10 (spin) | 500 | Ti2Zn2 | 15.194 | 128 | −47.75495 |  | 0.0000 |
| VASP | r2scan+rvv10 (spin) | 500 | Ti1Zn1 | 15.194 | 144 | −23.91177 |  | 0.0000 |
| VASP | r2scan+rvv10 (spin) | 500 | Ti4Zn4 | 15.194 | 56 | −95.65658 |  | 0.0119 |
| VASP | r2scan+rvv10 (spin) | 500 | Ti1Zn1 | 15.194 | 164 | −23.91106 |  | 0.0000 |
| VASP | r2scan+rvv10 (spin) | 600 | Ti2Zn2 | 15.194 | 180 | −47.87073 | 0.230 | 0.0000 |
| VASP | r2scan+rvv10 (spin) | 500 | Ti3O1 | 13.349 | 24 | −56.70770 |  | 0.0435 |
| VASP | r2scan+rvv10 (spin) | 600 | Ti3O1 | 13.280 | 33 | −56.73053 | 0.049 | 0.0224 |
| VASP | r2scan+rvv10 | 500 | Ti3O1 | 13.280 | 85 | −56.72059 |  | 0.1740 |
| VASP | r2scan+rvv10 (spin) | 500 | Ti3O1 | 13.280 | 85 | −56.72059 |  | 0.1728 |
| VASP | r2scan+rvv10 (spin) | 500 | Ti3O1 | 13.280 | 85 | −56.72059 |  | 0.1735 |
| VASP | r2scan+rvv10 (spin) | 600 | Ti3O1 | 13.280 | 354 | −56.75782 | −0.103 | 0.1322 |
| VASP | r2scan+rvv10 (spin) | 600 | Ti3O1 | 13.280 | 354 | −56.75782 | −0.093 | 0.1318 |
| VASP | r2scan+rvv10 (spin) | 500 | Ti6Zn2 | 15.956 | 8 | −107.31849 |  | 0.0000 |
| VASP | r2scan+rvv10 (spin) | 600 | Ti6Zn2 | 15.783 | 8 | −107.41341 | 0.116 | 0.0000 |
| VASP | r2scan+rvv10 (spin) | 500 | Ti6Zn2 | 15.783 | 19 | −107.32897 |  | 0.0000 |
| VASP | r2scan+rvv10 | 500 | Ti6Zn2 | 15.783 | 19 | −107.31691 |  | 0.0000 |
| VASP | r2scan+rvv10 (spin) | 600 | Ti6Zn2 | 15.783 | 28 | −107.41185 | 0.395 | 0.0000 |
| VASP | r2scan+rvv10 (spin) | 500 | Ti3Zn2 | 15.755 | 15 | −62.71487 |  | 0.1836 |
| VASP | r2scan+rvv10 (spin) | 600 | Ti3Zn2 | 15.616 | 21 | −62.78329 | −0.012 | 0.0046 |
| VASP | r2scan+rvv10 | 500 | Ti3Zn2 | 15.616 | 40 | −62.64140 |  | 0.1014 |
| VASP | r2scan+rvv10 (spin) | 500 | Ti3Zn2 | 15.616 | 40 | −62.72401 |  | 0.0659 |
| VASP | r2scan+rvv10 (spin) | 500 | Ti6Zn4 | 15.616 | 51 | −125.27125 |  | 0.0868 |
| VASP | r2scan+rvv10 (spin) | 500 | Ti3Zn2 | 15.616 | 51 | −62.71750 |  | 0.0725 |
| VASP | r2scan+rvv10 (spin) | 500 | Ti6Zn4 | 15.616 | 28 | −125.44042 |  | 0.0472 |
| VASP | r2scan+rvv10 (spin) | 500 | Ti6Zn4 | 15.616 | 57 | −125.37012 |  | 0.0371 |
| VASP | r2scan+rvv10 (spin) | 500 | Ti3Zn2 | 15.616 | 52 | −62.71087 |  | 0.0216 |
| VASP | r2scan+rvv10 (spin) | 600 | Ti3Zn2 | 15.616 | 72 | −62.76637 | 0.011 | 0.0322 |
| VASP | r2scan+rvv10 (spin) | 500 | Ti12O3 | 14.472 | 5 | −214.75966 |  | 0.2801 |
| VASP | r2scan+rvv10 | 600 | Ti12O3 | 14.252 | 5 | −214.95280 | 0.015 | 0.0083 |
| VASP | r2scan+rvv10 | 600 | Ti12O3 | 14.252 | 24 | −214.94698 | −0.087 | 0.0458 |
| VASP | r2scan+rvv10 (spin) | 500 | Ti12O3 | 14.252 | 20 | −214.78674 |  | 0.0348 |
| VASP | r2scan+rvv10 | 500 | Ti12O3 | 14.252 | 20 | −214.78674 |  | 0.0376 |
| VASP | r2scan+rvv10 | 600 | Ti12O3 | 14.252 | 46 | −214.94146 | −0.064 | 0.0394 |
| VASP | r2scan+rvv10 (spin) | 500 | Ti5Zn3 | 15.926 | 10 | −101.57860 |  | 0.2264 |
| VASP | r2scan+rvv10 (spin) | 600 | Ti5Zn3 | 15.750 | 15 | −101.58483 | 0.192 | 0.0230 |
| VASP | r2scan+rvv10 | 500 | Ti5Zn3 | 15.750 | 40 | −101.49248 |  | 0.1242 |
| VASP | r2scan+rvv10 (spin) | 500 | Ti5Zn3 | 15.750 | 40 | −101.53055 |  | 0.0129 |
| VASP | r2scan+rvv10 (spin) | 500 | Ti10Zn6 | 15.750 | 24 | −202.98297 |  | 0.1208 |
| VASP | r2scan+rvv10 (spin) | 500 | Ti10Zn6 | 15.750 | 25 | −203.05549 |  | 0.0211 |
| VASP | r2scan+rvv10 (spin) | 500 | Ti10Zn6 | 15.750 | 33 | −203.02578 |  | 0.0699 |
| VASP | r2scan+rvv10 (spin) | 600 | Ti5Zn3 | 15.750 | 56 | −101.59831 | 0.238 | 0.0193 |
